# Searches of neighbouring compositions: Cs6SrCaEuHg2PbCl18

DFT here is VASP in r²SCAN+rVV10. “The potential” is a learned interatomic potential.

Cs2EuCl5, as DFT relaxed it:
Pnma; a 13.499, b 9.106, c 8.369, α 90.0, β 90.0, γ 90.0
Cs 8d 0.168 0.510 0.430
Eu 4c 0.497 0.250 0.441
Cl 4c 0.323 0.250 0.599
Cl 8d 0.434 0.542 0.339
Cl 4c 0.487 0.250 0.111
Cl 4c 0.191 0.250 0.140
Cs has 9 Cl at 3.38–3.89 Å; Eu has 7 Cl at 2.70–2.92 Å.

The relaxation of Cs2EuCl5 on the coarser k-mesh, printed by the script:
step   energy/eV  volume/Å³  force/(eV/Å)  pressure/GPa  cycles
   1  -557.35893     1070.1        0.0981        -0.727      45
   2  -557.43553   1048.837        0.0808        -0.396      19
   3   -557.4754   1021.883        0.0339         0.174      29
   4   -557.4795   1026.653        0.0143         0.135      18
   5  -557.47885   1031.947        0.0031        -0.018      19
   6  -557.47998   1028.723        0.0029         0.021      16

VASP's OSZICAR for Cs2EuCl5, on the final 3×3×2 k-mesh:
       N       E                     dE             d eps       ncg     rms          rms(c)
DAV:   1     0.347120865612E+04    0.34712E+04   -0.11485E+05  6272   0.154E+03
DAV:   2     0.186568674384E+03   -0.32846E+04   -0.29987E+04  7328   0.436E+02
DAV:   3    -0.561334051202E+03   -0.74790E+03   -0.73144E+03  8408   0.221E+02
DAV:   4    -0.615277517401E+03   -0.53943E+02   -0.53352E+02  9640   0.660E+01
DAV:   5    -0.616706316833E+03   -0.14288E+01   -0.14208E+01 10256   0.141E+01
DAV:   6    -0.616840428533E+03   -0.13411E+00   -0.13398E+00 11592   0.251E+00    0.754E+01
DAV:   7    -0.554176829177E+03    0.62664E+02   -0.41641E+01  8792   0.251E+01    0.654E+01
DAV:   8    -0.557625332183E+03   -0.34485E+01   -0.73724E+00  9344   0.156E+01    0.714E+01
DAV:   9    -0.559155217150E+03   -0.15299E+01   -0.24065E+00  9984   0.120E+01    0.926E+01
DAV:  10    -0.563872382895E+03   -0.47172E+01   -0.46015E+00  9920   0.225E+01    0.809E+01
DAV:  11    -0.562123411177E+03    0.17490E+01   -0.39356E+00  9032   0.783E+00    0.599E+01
DAV:  12    -0.562524414213E+03   -0.40100E+00   -0.42828E-01  8488   0.241E+00    0.611E+01
DAV:  13    -0.557764473653E+03    0.47599E+01   -0.35807E+00  9792   0.172E+01    0.444E+01
DAV:  14    -0.557360909043E+03    0.40356E+00   -0.50571E+00  9752   0.225E+01    0.267E+01
DAV:  15    -0.558359273496E+03   -0.99836E+00   -0.41992E+00 10608   0.166E+01    0.238E+01
DAV:  16    -0.558008671010E+03    0.35060E+00   -0.22678E+00  8960   0.633E+00    0.154E+01
DAV:  17    -0.557698530128E+03    0.31014E+00   -0.68686E-01  9976   0.449E+00    0.111E+01
DAV:  18    -0.557671957581E+03    0.26573E-01   -0.17462E-01  9760   0.306E+00    0.881E+00
DAV:  19    -0.557533427187E+03    0.13853E+00   -0.21971E-01  9672   0.560E+00    0.768E+00
DAV:  20    -0.557555310126E+03   -0.21883E-01   -0.15876E-01  9832   0.157E+00    0.648E+00
DAV:  21    -0.557559640960E+03   -0.43308E-02   -0.25739E-02  9208   0.474E-01    0.628E+00
DAV:  22    -0.557557672267E+03    0.19687E-02   -0.35047E-03 12104   0.260E-01    0.623E+00
DAV:  23    -0.557563662454E+03   -0.59902E-02   -0.65068E-03  9728   0.845E-01    0.599E+00
DAV:  24    -0.557533566306E+03    0.30096E-01   -0.44443E-02  9656   0.225E+00    0.533E+00
DAV:  25    -0.557500720667E+03    0.32846E-01   -0.92453E-02 10360   0.218E+00    0.421E+00
DAV:  26    -0.557503101015E+03   -0.23803E-02   -0.33959E-02  9256   0.586E-01    0.394E+00
DAV:  27    -0.557498354263E+03    0.47468E-02   -0.37177E-03  9920   0.441E-01    0.355E+00
DAV:  28    -0.557489706266E+03    0.86480E-02   -0.11380E-02  9664   0.440E-01    0.301E+00
DAV:  29    -0.557488552463E+03    0.11538E-02   -0.12203E-02 10032   0.404E-01    0.258E+00
DAV:  30    -0.557489200739E+03   -0.64828E-03   -0.19801E-03 10448   0.293E-01    0.246E+00
DAV:  31    -0.557487425139E+03    0.17756E-02   -0.40147E-03  9016   0.282E-01    0.214E+00
DAV:  32    -0.557484980542E+03    0.24446E-02   -0.82048E-03 10056   0.333E-01    0.190E+00
DAV:  33    -0.557485284568E+03   -0.30403E-03   -0.29571E-03  9328   0.215E-01    0.149E+00
DAV:  34    -0.557484730893E+03    0.55368E-03   -0.23016E-03  9544   0.434E-01    0.127E+00
DAV:  35    -0.557484958135E+03   -0.22724E-03   -0.17159E-03 10112   0.133E-01    0.113E+00
DAV:  36    -0.557485111108E+03   -0.15297E-03   -0.20110E-04  9832   0.904E-02    0.111E+00
DAV:  37    -0.557485166237E+03   -0.55128E-04   -0.12804E-04  9376   0.100E-01    0.870E-01
DAV:  38    -0.557485223774E+03   -0.57537E-04   -0.13387E-04  8952   0.108E-01    0.739E-01
DAV:  39    -0.557485261885E+03   -0.38112E-04   -0.14370E-04  9024   0.683E-02    0.714E-01
DAV:  40    -0.557485263328E+03   -0.14429E-05   -0.19115E-05  5312   0.300E-02
   1 F= -.55748526E+03 E0= -.55748526E+03  d E =-.300676E-14  mag=    24.0371

CsCaCl3, as DFT relaxed it:
Cm; a 7.587, b 7.585, c 5.364, α 90.0, β 90.0, γ 90.0
Cs 2a 0.000 0.000 0.014
Ca 2a 0.500 0.000 0.512
Cl 4b 0.250 0.750 0.512
Cl 2a 0.501 0.000 0.012
Cs has 12 Cl at 3.78–3.80 Å; Ca has 6 Cl at 2.68 Å.

The relaxation of CsCaCl3 on the coarser k-mesh, printed by the script:
step  energy/eV  volume/Å³  force/(eV/Å)  pressure/GPa  cycles
   1  -68.52653    158.391        0.0266        -0.649       8
   2   -68.5351    155.245         0.027        -0.096      11
   3  -68.53662    154.355         0.009         0.069      11

VASP's OSZICAR for CsCaCl3, on the final 5×5×5 k-mesh:
       N       E                     dE             d eps       ncg     rms          rms(c)
DAV:   1    -0.685722292385E+02   -0.68572E+02   -0.15323E+00  2778   0.700E+00    0.231E+00
DAV:   2    -0.685431822007E+02    0.29047E-01   -0.75774E-02  4232   0.237E+00    0.173E+00
DAV:   3    -0.685397892476E+02    0.33930E-02   -0.32607E-02  3428   0.701E-01    0.412E-01
DAV:   4    -0.685395984057E+02    0.19084E-03   -0.24086E-03  4272   0.314E-01    0.299E-01
DAV:   5    -0.685396124638E+02   -0.14058E-04   -0.24323E-04  4346   0.889E-02    0.145E-01
DAV:   6    -0.685395900261E+02    0.22438E-04   -0.77855E-05  3808   0.470E-02    0.250E-02
DAV:   7    -0.685395908222E+02   -0.79613E-06   -0.52348E-06  3706   0.143E-02
   1 F= -.68539591E+02 E0= -.68539591E+02  d E =-.869928E-15

The lowest states of the two searches for Cs7SrCaEuHg2PbCl19, in the potential:
group  atoms  Å³/atom  meV/atom
P1        64    32.31       0.0
P1        64    32.38       2.5
P1        64    31.86       3.4
P1        64    32.55       4.0
P1        64    32.44       4.1
P1        64    32.42       4.1
P1        64    32.80       4.7
P1        64    33.14       4.8
P1        64    32.97       4.9
P1        64    32.48       5.0
P1        64    32.66       5.0
P1        64    33.43       5.0

The lowest of them:
P1; a 8.871, b 8.881, c 26.627, α 97.8, β 95.6, γ 90.7
Cs 0.430 0.301 0.151
Cs 0.252 0.182 0.313
Cs 0.778 0.338 0.279
Cs 0.534 0.754 0.420
Cs 0.882 0.084 0.417
Cs 0.995 0.904 0.153
Cs 0.895 0.359 0.086
Cs 0.471 0.780 0.097
Cs 0.775 0.056 0.812
Cs 0.143 0.464 0.927
Cs 0.632 0.611 0.948
Cs 0.833 0.235 0.576
Cs 0.777 0.794 0.627
Cs 0.340 0.724 0.653
Sr 0.990 0.535 0.770
Sr 0.278 0.968 0.843
Ca 0.573 0.139 0.964
Ca 0.134 0.130 0.716
Eu 0.636 0.828 0.257
Eu 0.040 0.943 0.983
Hg 0.327 0.085 0.558
Hg 0.492 0.385 0.483
Hg 0.098 0.731 0.312
Hg 0.141 0.576 0.227
Pb 0.512 0.424 0.782
Pb 0.045 0.631 0.487
Cl 0.190 0.579 0.136
Cl 0.535 0.383 0.034
Cl 0.165 0.085 0.072
Cl 0.795 0.699 0.336
Cl 0.857 0.855 0.506
Cl 0.179 0.872 0.394
Cl 0.098 0.001 0.622
Cl 0.518 0.076 0.626
Cl 0.031 0.563 0.580
Cl 0.310 0.623 0.826
Cl 0.570 0.904 0.889
Cl 0.307 0.789 0.981
Cl 0.232 0.414 0.706
Cl 0.413 0.046 0.753
Cl 0.669 0.636 0.736
Cl 0.116 0.239 0.815
Cl 0.793 0.465 0.843
Cl 0.054 0.846 0.746
Cl 0.744 0.625 0.183
Cl 0.666 0.036 0.187
Cl 0.351 0.899 0.222
Cl 0.925 0.982 0.281
Cl 0.580 0.041 0.334
Cl 0.470 0.561 0.266
Cl 0.315 0.789 0.524
Cl 0.542 0.484 0.573
Cl 0.160 0.223 0.508
Cl 0.968 0.681 0.018
Cl 0.005 0.824 0.882
Cl 0.488 0.282 0.878
Cl 0.255 0.122 0.947
Cl 0.743 0.980 0.030
Cl 0.878 0.195 0.952
Cl 0.550 0.109 0.482
Cl 0.757 0.445 0.449
Cl 0.302 0.448 0.417
Cl 0.854 0.256 0.710
Cl 0.080 0.280 0.204
Cs has 6 to 9 Cl at 3.21–3.93 Å; Sr has 7 or 8 Cl at 2.85–3.31 Å; Ca has 6 Cl at 2.61–2.85 Å; Eu has 7 Cl at 2.65–3.03 Å; Hg has 2 to 4 Cl at 2.36–2.89 Å; Pb has 4 or 5 Cl at 2.62–3.04 Å.

The lowest states of the two searches for Cs5SrCaEuHg2PbCl17, in the potential:
group  atoms  Å³/atom  meV/atom
P1        56    30.87       0.0
P1        56    31.48       2.7
P1        56    31.25       3.2
P1        56    31.41       3.5
P1        56    31.50       3.6
P1        56    31.70       3.6
P1        56    32.24       8.7
P1        56    32.27       9.6
P1        56    32.29      10.6
P1        56    32.21      10.9
P1        56    32.38      12.3
P1        56    31.90      12.8

The lowest of them:
P1; a 12.215, b 12.304, c 12.540, α 102.6, β 99.7, γ 104.6
Cs 0.264 0.674 0.354
Cs 0.952 0.710 0.147
Cs 0.745 0.661 0.818
Cs 0.221 0.198 0.086
Cs 0.079 0.990 0.699
Cs 0.315 0.075 0.431
Cs 0.986 0.347 0.867
Cs 0.802 0.893 0.366
Cs 0.528 0.524 0.419
Cs 0.522 0.960 0.152
Sr 0.675 0.979 0.669
Sr 0.524 0.276 0.859
Ca 0.403 0.847 0.775
Ca 0.846 0.020 0.033
Eu 0.727 0.241 0.509
Eu 0.029 0.276 0.354
Hg 0.429 0.564 0.060
Hg 0.279 0.383 0.692
Hg 0.186 0.548 0.727
Hg 0.179 0.813 0.970
Pb 0.923 0.631 0.496
Pb 0.729 0.351 0.170
Cl 0.863 0.117 0.588
Cl 0.442 0.038 0.700
Cl 0.632 0.889 0.859
Cl 0.553 0.244 0.345
Cl 0.306 0.984 0.921
Cl 0.696 0.245 0.720
Cl 0.579 0.013 0.451
Cl 0.798 0.791 0.598
Cl 0.025 0.058 0.240
Cl 0.644 0.148 0.004
Cl 0.037 0.622 0.846
Cl 0.998 0.892 0.963
Cl 0.889 0.073 0.846
Cl 0.241 0.855 0.180
Cl 0.741 0.834 0.094
Cl 0.956 0.258 0.124
Cl 0.124 0.195 0.522
Cl 0.769 0.440 0.997
Cl 0.356 0.723 0.928
Cl 0.231 0.486 0.083
Cl 0.510 0.710 0.245
Cl 0.181 0.728 0.652
Cl 0.507 0.359 0.102
Cl 0.450 0.333 0.639
Cl 0.957 0.380 0.540
Cl 0.000 0.491 0.328
Cl 0.476 0.755 0.591
Cl 0.762 0.597 0.308
Cl 0.052 0.815 0.430
Cl 0.737 0.469 0.579
Cl 0.792 0.160 0.308
Cl 0.247 0.372 0.352
Cl 0.273 0.252 0.838
Cl 0.513 0.524 0.903
Cs has 6 to 10 Cl at 3.22–4.12 Å; Sr has 8 Cl at 2.91–3.17 Å; Ca has 6 Cl at 2.66–2.96 Å; Eu has 7 Cl at 2.63–2.84 Å; Hg has 3 or 5 Cl at 2.39–2.98 Å; Pb has 4 or 6 Cl at 2.68–3.20 Å.

The lowest states of the two searches for Cs5SrCaEuHgPbCl15, in the potential:
group  atoms  Å³/atom  meV/atom
P1        50    32.54       0.0
P1        50    32.52       0.1
P1        50    32.50       0.1
P1        50    32.50       0.4
P1        50    32.49       0.5
P1        50    32.54       0.5
P1        50    32.29       1.9
P1        50    32.39       2.4
P1        50    32.41       2.5
P1        50    32.28       2.6
P1        50    32.53       2.7
P1        50    32.35       2.8

The lowest of them:
P1; a 7.571, b 13.322, c 17.696, α 74.0, β 77.7, γ 73.5
Cs 0.023 0.478 0.508
Cs 0.398 0.803 0.404
Cs 0.393 0.286 0.890
Cs 0.828 0.601 0.801
Cs 0.811 0.100 0.300
Cs 0.206 0.399 0.196
Cs 0.170 0.914 0.709
Cs 0.584 0.182 0.615
Cs 0.611 0.720 0.090
Cs 0.988 0.012 0.983
Sr 0.404 0.055 0.145
Sr 0.605 0.449 0.346
Ca 0.803 0.349 0.047
Ca 0.804 0.846 0.554
Eu 0.001 0.751 0.253
Eu 0.419 0.555 0.647
Hg 0.993 0.261 0.749
Hg 0.604 0.940 0.849
Pb 0.205 0.144 0.455
Pb 0.221 0.640 0.953
Cl 0.714 0.655 0.611
Cl 0.767 0.942 0.177
Cl 0.886 0.308 0.898
Cl 0.175 0.416 0.697
Cl 0.693 0.361 0.709
Cl 0.896 0.806 0.404
Cl 0.078 0.460 0.006
Cl 0.146 0.740 0.595
Cl 0.317 0.101 0.298
Cl 0.529 0.246 0.076
Cl 0.046 0.169 0.105
Cl 0.333 0.590 0.802
Cl 0.484 0.258 0.422
Cl 0.577 0.541 0.991
Cl 0.696 0.892 0.700
Cl 0.920 0.029 0.494
Cl 0.455 0.952 0.525
Cl 0.708 0.391 0.195
Cl 0.765 0.083 0.803
Cl 0.964 0.333 0.383
Cl 0.112 0.693 0.103
Cl 0.371 0.836 0.888
Cl 0.889 0.785 0.902
Cl 0.088 0.198 0.603
Cl 0.281 0.864 0.216
Cl 0.250 0.118 0.796
Cl 0.512 0.502 0.498
Cl 0.713 0.644 0.282
Cl 0.239 0.556 0.317
Cl 0.490 0.001 0.995
Cs has 8 to 10 Cl at 3.43–4.17 Å; Sr has 6 Cl at 2.82–2.87 Å; Ca has 6 Cl at 2.67–2.75 Å; Eu has 6 Cl at 2.79–2.93 Å; Hg has 5 Cl at 2.41–2.82 Å; Pb has 6 Cl at 2.76–2.99 Å.

The lowest states of the two searches for Cs4SrCaEuHgPbCl14, in the potential:
group  atoms  Å³/atom  meV/atom
P1        46    31.10       0.0
P1        46    31.10       0.0
P1        46    30.89       0.6
P1        46    30.87       0.6
P1        46    30.83       0.8
P1        46    30.88       1.8
P1        46    31.73       9.0
P1        46    31.19       9.1
P1        46    30.95       9.3
P1        46    31.12       9.5
P1        46    31.04       9.8
P1        46    31.13       9.9

The lowest of them:
P1; a 8.678, b 11.625, c 14.753, α 78.5, β 89.9, γ 79.0
Cs 0.711 0.778 0.780
Cs 0.561 0.409 0.326
Cs 0.618 0.157 0.874
Cs 0.952 0.811 0.435
Cs 0.219 0.778 0.762
Cs 0.055 0.409 0.334
Cs 0.116 0.169 0.859
Cs 0.459 0.814 0.428
Sr 0.872 0.132 0.577
Sr 0.370 0.129 0.176
Ca 0.889 0.089 0.209
Ca 0.380 0.106 0.557
Eu 0.043 0.478 0.023
Eu 0.208 0.798 0.102
Hg 0.783 0.512 0.616
Hg 0.303 0.466 0.603
Pb 0.546 0.479 0.016
Pb 0.706 0.798 0.115
Cl 0.517 0.635 0.646
Cl 0.768 0.531 0.129
Cl 0.550 0.280 0.551
Cl 0.669 0.958 0.555
Cl 0.809 0.445 0.903
Cl 0.767 0.566 0.444
Cl 0.971 0.712 0.226
Cl 0.631 0.255 0.144
Cl 0.664 0.952 0.248
Cl 0.816 0.312 0.707
Cl 0.004 0.728 0.965
Cl 0.924 0.002 0.049
Cl 0.866 0.160 0.374
Cl 0.909 0.001 0.763
Cl 0.986 0.629 0.652
Cl 0.284 0.521 0.141
Cl 0.121 0.278 0.560
Cl 0.167 0.960 0.550
Cl 0.318 0.316 0.987
Cl 0.269 0.568 0.448
Cl 0.488 0.713 0.226
Cl 0.053 0.262 0.155
Cl 0.177 0.947 0.252
Cl 0.321 0.393 0.760
Cl 0.455 0.726 0.963
Cl 0.396 0.988 0.037
Cl 0.368 0.164 0.363
Cl 0.404 0.023 0.744
Cs has 7 to 9 Cl at 3.34–3.92 Å; Sr has 7 Cl at 2.84–3.14 Å; Ca has 6 Cl at 2.68–2.81 Å; Eu has 6 or 8 Cl at 2.81–3.09 Å; Hg has 2 or 4 Cl at 2.30–2.56 Å; Pb has 5 or 6 Cl at 2.69–3.19 Å.

The lowest states of the two searches for Cs6SrCaEuHgPbCl16, in the potential:
group  atoms  Å³/atom  meV/atom
P1        54    33.21       0.0
Aea2      54    33.20       0.0
P1        54    33.19       2.0
P1        54    33.37       2.5
P1        54    33.35       2.6
P1        54    33.36       2.8
P1        54    33.36       3.7
P1        54    33.31       3.9
P1        54    33.37       3.9
P1        54    33.49       4.2
Pc        54    33.24       4.3
P1        54    33.30       4.4

The lowest of them:
P1; a 7.642, b 7.643, c 30.942, α 82.9, β 90.0, γ 90.0
Cs 0.000 0.781 0.442
Cs 0.499 0.641 0.715
Cs 0.999 0.954 0.092
Cs 0.000 0.860 0.281
Cs 0.500 0.546 0.905
Cs 0.500 0.716 0.565
Cs 0.499 0.278 0.442
Cs 0.000 0.140 0.715
Cs 0.500 0.453 0.092
Cs 0.501 0.361 0.281
Cs 0.000 0.046 0.905
Cs 0.000 0.217 0.565
Sr 0.500 0.907 0.185
Sr 0.500 0.092 0.811
Ca 0.500 0.818 0.367
Ca 0.000 0.318 0.367
Eu 0.000 0.592 0.812
Eu 0.000 0.408 0.185
Hg 0.000 0.681 0.634
Hg 0.500 0.181 0.634
Pb 0.000 0.500 0.998
Pb 0.500 0.000 0.998
Cl 0.999 0.721 0.552
Cl 0.000 0.546 0.905
Cl 0.749 0.070 0.364
Cl 0.823 0.270 0.811
Cl 0.677 0.769 0.811
Cl 0.750 0.430 0.638
Cl 0.751 0.569 0.365
Cl 0.750 0.930 0.638
Cl 0.824 0.084 0.186
Cl 0.501 0.859 0.279
Cl 0.001 0.640 0.718
Cl 0.498 0.777 0.454
Cl 0.677 0.583 0.186
Cl 0.821 0.821 0.998
Cl 0.500 0.954 0.092
Cl 0.680 0.320 0.998
Cl 0.501 0.223 0.552
Cl 0.500 0.046 0.905
Cl 0.251 0.568 0.365
Cl 0.177 0.915 0.811
Cl 0.322 0.415 0.811
Cl 0.250 0.929 0.637
Cl 0.249 0.068 0.364
Cl 0.250 0.429 0.638
Cl 0.176 0.731 0.186
Cl 0.998 0.364 0.278
Cl 0.499 0.139 0.718
Cl 0.001 0.271 0.454
Cl 0.323 0.231 0.186
Cl 0.179 0.179 0.998
Cl 0.001 0.453 0.092
Cl 0.321 0.679 0.998
Cs has 8 to 10 Cl at 3.38–3.88 Å; Sr has 6 Cl at 2.82–2.87 Å; Ca has 6 Cl at 2.68–2.71 Å; Eu has 6 Cl at 2.81–2.87 Å; Hg has 6 Cl at 2.52–2.70 Å; Pb has 6 Cl at 2.81–2.88 Å.

The lowest states of the two searches for Cs6SrCaEuHgPb2Cl18, in the potential:
group  atoms  Å³/atom  meV/atom
P1        60    32.55       0.0
P1        60    32.45       0.1
P1        60    32.53       0.5
P1        60    32.59       0.6
P1        60    32.56       0.7
P1        60    32.59       0.9
P1        60    32.79       1.0
P1        60    32.67       1.1
P1        60    32.52       1.1
P1        60    32.58       1.1
P1        60    32.63       1.1
P1        60    32.60       1.3

The lowest of them:
P1; a 10.816, b 13.371, c 15.560, α 106.8, β 90.0, γ 113.8
Cs 0.411 0.319 0.088
Cs 0.258 0.011 0.241
Cs 0.752 0.012 0.233
Cs 0.909 0.316 0.096
Cs 0.755 0.011 0.772
Cs 0.596 0.700 0.929
Cs 0.101 0.691 0.918
Cs 0.254 0.009 0.774
Cs 0.071 0.641 0.410
Cs 0.914 0.324 0.567
Cs 0.410 0.323 0.565
Cs 0.577 0.652 0.412
Sr 0.332 0.666 0.166
Sr 0.500 0.994 0.500
Ca 0.663 0.329 0.331
Ca 0.166 0.329 0.332
Eu 0.673 0.339 0.833
Eu 0.995 0.993 0.499
Hg 0.004 0.003 0.003
Hg 0.503 0.006 0.001
Pb 0.835 0.666 0.165
Pb 0.166 0.336 0.833
Pb 0.337 0.668 0.668
Pb 0.834 0.667 0.668
Cl 0.082 0.166 0.169
Cl 0.190 0.496 0.753
Cl 0.484 0.829 0.586
Cl 0.423 0.844 0.084
Cl 0.584 0.169 0.167
Cl 0.262 0.001 0.007
Cl 0.239 0.492 0.250
Cl 0.608 0.715 0.210
Cl 0.344 0.827 0.335
Cl 0.056 0.613 0.113
Cl 0.322 0.504 0.998
Cl 0.420 0.339 0.326
Cl 0.422 0.841 0.839
Cl 0.563 0.166 0.412
Cl 0.753 0.494 0.247
Cl 0.827 0.502 0.750
Cl 0.918 0.839 0.839
Cl 0.558 0.614 0.694
Cl 0.568 0.169 0.924
Cl 0.924 0.342 0.888
Cl 0.682 0.506 0.998
Cl 0.405 0.303 0.780
Cl 0.644 0.166 0.667
Cl 0.743 0.009 0.002
Cl 0.748 0.495 0.493
Cl 0.924 0.853 0.078
Cl 0.088 0.155 0.932
Cl 0.104 0.167 0.414
Cl 0.247 0.494 0.495
Cl 0.912 0.324 0.334
Cl 0.847 0.831 0.585
Cl 0.260 0.020 0.553
Cl 0.023 0.165 0.666
Cl 0.740 0.978 0.441
Cl 0.985 0.827 0.333
Cl 0.110 0.718 0.645
Cs has 8 to 10 Cl at 3.36–4.16 Å; Sr has 6 Cl at 2.83–2.86 Å; Ca has 6 Cl at 2.68–2.73 Å; Eu has 6 Cl at 2.81–2.87 Å; Hg has 6 Cl at 2.46–2.87 Å; Pb has 6 Cl at 2.71–3.06 Å.
